# Charges and bonding: Au5I4Cl, polymorph S531

Calculated with VASP (r²SCAN+rVV10, r²SCAN and HSE06).

The nominal charges in Au5I4Cl are Au +1, I -1 and Cl -1.

Charges and bonding of Au5I4Cl in polymorph S531
Structure: S531 (Cmm2), 20 atoms
Method: Bader basins of the density in r²SCAN with rVV10, by critic2

Bader charges (e) and basin volumes (Å³), as each element's mean (± is the change with lighter settings and to HSE06, and at least 0.01)
Au: +0.09 ± 0.01, nominal charge +1, volume 24.2, sites from +0.04 to +0.17
I: -0.03 ± 0.01, nominal charge -1, volume 40.0, sites from -0.04 to -0.01
Cl: -0.36 ± 0.01, nominal charge -1, volume 27.4
Nominal charges are assumed with the formula, for every polymorph alike, and need not be this structure's oxidation states

Hirshfeld charges (e), as each element's mean
Au +0.07, I -0.06, Cl -0.11

Least density on the line between neighbours (e/Å³), as a mean, with their mean distance and the ELF there
Au–Cl: 0.61 at 2.37 Å, ELF 0.30
Au–I: 0.52 at 2.62 Å, ELF 0.45
Au–Au: 0.22 at 3.01 Å, ELF 0.15

Range of the smooth density's electrostatic energy at the nuclei, among each element's sites (eV; not core levels: no exchange, correlation or one-centre terms)
Au 0.72, I 0.89, Cl 0.02

Wall time and hardware
Rough PBE steps, only to start the orbitals (for the charges), in VASP at 600 eV, 20 atoms of S531 (Cmm2), 13 k-points, 148 bands: 111 s on 16 CPU cores (AMD EPYC)
r²SCAN+rVV10, self-consistent (for the charges), in VASP at 600 eV, 20 atoms of S531 (Cmm2), 13 k-points, 148 bands: 231 s on 16 CPU cores (AMD EPYC)
r²SCAN+rVV10, ELF of converged orbitals (for the charges), in VASP at 600 eV, 20 atoms of S531 (Cmm2), 13 k-points, 148 bands: 9 s on 16 CPU cores (AMD EPYC)
Rough PBE steps, only to start the orbitals (for the charges' error bars), in VASP at 500 eV, 20 atoms of S531 (Cmm2), 4 k-points, 148 bands: 66 s on 16 CPU cores (AMD EPYC)
r²SCAN, self-consistent (for the charges' error bars), in VASP at 500 eV, 20 atoms of S531 (Cmm2), 4 k-points, 148 bands: 93 s on 16 CPU cores (AMD EPYC)
HSE06, self-consistent from converged r²SCAN orbitals (for the charges' error bars), in VASP at 500 eV, 20 atoms of S531 (Cmm2), 4 k-points, 148 bands: 1757 s on 16 CPU cores (AMD EPYC)
Bader basins in critic2, 20 atoms of S531 (Cmm2), grid 64×64×500: 6.2 s with 16 CPU threads (AMD EPYC)
Hirshfeld charges in critic2, 20 atoms of S531 (Cmm2), grid 64×64×500: 8.3 s with 16 CPU threads (AMD EPYC)
